# Phonons of SnS2O8 in DFT: Ti2Sn3S7O28

Calculated with VASP (r²SCAN+rVV10) and phonopy.

## The displacements

| Run | Atom | Displacement (Å) | Energy above the undisplaced cell (meV) | Restoring force over displacement (eV/Å²) | Electronic steps |
| --- | --- | --- | --- | --- | --- |
| 1 | O 1 | −0.0200 0.0000 0.0000 | 5.96 | 9.151 | 12 |
| 2 | O 1 | 0.0000 0.0000 −0.0200 | 12.59 | 47.479 | 11 |
| 3 | O 1 | 0.0000 −0.0200 0.0000 | 5.86 | 13.083 | 12 |
| 4 | O 3 | −0.0200 0.0000 0.0000 | 6.81 | 14.362 | 11 |
| 5 | O 3 | 0.0000 0.0000 −0.0200 | 8.54 | 23.534 | 11 |
| 6 | O 3 | 0.0000 −0.0200 0.0000 | 13.55 | 47.187 | 9 |
| 7 | O 5 | −0.0200 0.0000 0.0000 | 7.00 | 13.003 | 12 |
| 8 | O 5 | 0.0000 0.0000 −0.0200 | 7.35 | 19.255 | 11 |
| 9 | O 5 | 0.0000 −0.0200 0.0000 | 11.84 | 36.474 | 11 |
| 10 | O 7 | −0.0200 0.0000 0.0000 | 12.32 | 41.675 | 13 |
| 11 | O 7 | 0.0000 0.0000 −0.0200 | 4.92 | 7.575 | 13 |
| 12 | O 7 | 0.0000 −0.0200 0.0000 | 5.91 | 13.009 | 14 |
| 13 | O 9 | −0.0200 0.0000 0.0000 | 7.95 | 20.498 | 11 |
| 14 | O 9 | 0.0000 0.0000 −0.0200 | 7.52 | 16.587 | 12 |
| 15 | O 9 | 0.0000 −0.0200 0.0000 | 10.60 | 32.056 | 20 |
| 16 | O 11 | −0.0200 0.0000 0.0000 | 12.00 | 39.800 | 10 |
| 17 | O 11 | 0.0000 0.0000 −0.0200 | 6.26 | 10.340 | 10 |
| 18 | O 11 | 0.0000 −0.0200 0.0000 | 7.36 | 15.322 | 13 |
| 19 | O 13 | −0.0200 0.0000 0.0000 | 6.43 | 12.677 | 11 |
| 20 | O 13 | 0.0000 0.0000 −0.0200 | 11.88 | 37.200 | 15 |
| 21 | O 13 | 0.0000 −0.0200 0.0000 | 6.03 | 12.914 | 11 |
| 22 | O 15 | −0.0200 0.0000 0.0000 | 7.29 | 14.729 | 13 |
| 23 | O 15 | 0.0000 0.0000 −0.0200 | 8.22 | 20.549 | 11 |
| 24 | O 15 | 0.0000 −0.0200 0.0000 | 13.19 | 46.991 | 9 |
| 25 | S 65 | −0.0200 0.0000 0.0000 | 17.93 | 69.851 | 11 |
| 26 | S 65 | 0.0000 0.0000 −0.0200 | 18.45 | 73.505 | 11 |
| 27 | S 65 | 0.0000 −0.0200 0.0000 | 21.69 | 86.990 | 12 |
| 28 | S 73 | −0.0200 0.0000 0.0000 | 16.34 | 64.242 | 10 |
| 29 | S 73 | 0.0000 0.0000 −0.0200 | 18.09 | 69.524 | 11 |
| 30 | S 73 | 0.0000 −0.0200 0.0000 | 21.85 | 90.884 | 10 |
| 31 | Sn 81 | −0.0200 0.0000 0.0000 | 9.08 | 27.249 | 11 |
| 32 | Sn 81 | 0.0000 0.0000 −0.0200 | 9.48 | 27.240 | 13 |
| 33 | Sn 81 | 0.0000 −0.0200 0.0000 | 9.28 | 26.178 | 9 |
| 34 | O 1 | 0.0200 0.0000 0.0000 | 5.44 | 9.022 | 10 |
| 35 | O 1 | 0.0000 0.0000 0.0200 | 13.05 | 42.172 | 15 |
| 36 | O 1 | 0.0000 0.0200 0.0000 | 7.05 | 12.923 | 9 |
| 37 | O 3 | 0.0200 0.0000 0.0000 | 6.64 | 14.250 | 18 |
| 38 | O 3 | 0.0000 0.0000 0.0200 | 8.76 | 24.207 | 12 |
| 39 | O 3 | 0.0000 0.0200 0.0000 | 12.24 | 43.220 | 11 |
| 40 | O 5 | 0.0200 0.0000 0.0000 | 5.95 | 12.888 | 11 |
| 41 | O 5 | 0.0000 0.0000 0.0200 | 8.12 | 19.451 | 14 |
| 42 | O 5 | 0.0000 0.0200 0.0000 | 9.77 | 32.862 | 10 |
| 43 | O 7 | 0.0200 0.0000 0.0000 | 13.06 | 46.651 | 11 |
| 44 | O 7 | 0.0000 0.0000 0.0200 | 5.82 | 7.634 | 11 |
| 45 | O 7 | 0.0000 0.0200 0.0000 | 7.00 | 12.924 | 10 |
| 46 | O 9 | 0.0200 0.0000 0.0000 | 7.92 | 20.117 | 13 |
| 47 | O 9 | 0.0000 0.0000 0.0200 | 6.73 | 15.977 | 12 |
| 48 | O 9 | 0.0000 0.0200 0.0000 | 9.36 | 29.031 | 13 |
| 49 | O 11 | 0.0200 0.0000 0.0000 | 12.45 | 43.985 | 9 |
| 50 | O 11 | 0.0000 0.0000 0.0200 | 5.55 | 10.235 | 10 |
| 51 | O 11 | 0.0000 0.0200 0.0000 | 6.62 | 15.827 | 11 |
| 52 | O 13 | 0.0200 0.0000 0.0000 | 6.37 | 12.658 | 14 |
| 53 | O 13 | 0.0000 0.0000 0.0200 | 11.54 | 41.395 | 10 |
| 54 | O 13 | 0.0000 0.0200 0.0000 | 6.82 | 12.721 | 10 |
| 55 | O 15 | 0.0200 0.0000 0.0000 | 6.27 | 14.478 | 11 |
| 56 | O 15 | 0.0000 0.0000 0.0200 | 7.81 | 20.908 | 15 |
| 57 | O 15 | 0.0000 0.0200 0.0000 | 14.24 | 51.659 | 10 |
| 58 | S 65 | 0.0200 0.0000 0.0000 | 16.59 | 64.104 | 11 |
| 59 | S 65 | 0.0000 0.0000 0.0200 | 17.97 | 69.958 | 11 |
| 60 | S 65 | 0.0000 0.0200 0.0000 | 20.82 | 86.843 | 12 |
| 61 | S 73 | 0.0200 0.0000 0.0000 | 17.94 | 68.590 | 11 |
| 62 | S 73 | 0.0000 0.0000 0.0200 | 18.52 | 75.046 | 17 |
| 63 | S 73 | 0.0000 0.0200 0.0000 | 21.83 | 88.886 | 11 |
| 64 | Sn 81 | 0.0200 0.0000 0.0000 | 9.50 | 26.842 | 10 |
| 65 | Sn 81 | 0.0000 0.0000 0.0200 | 9.29 | 27.774 | 12 |
| 66 | Sn 81 | 0.0000 0.0200 0.0000 | 8.64 | 24.954 | 11 |

## The run that the report quotes

```
DAV:   4    -0.819622425513E+03    0.66196E-04   -0.68896E-02  1472   0.144E+00    0.362E-01
DAV:   5    -0.819623134479E+03   -0.70897E-03   -0.10563E-02  1448   0.708E-01    0.223E-01
DAV:   6    -0.819623327099E+03   -0.19262E-03   -0.27054E-03  1504   0.316E-01    0.169E-01
DAV:   7    -0.819623387102E+03   -0.60003E-04   -0.41705E-04  1408   0.155E-01    0.973E-02
DAV:   8    -0.819623445839E+03   -0.58738E-04   -0.12825E-04  1304   0.118E-01    0.368E-02
DAV:   9    -0.819623433802E+03    0.12037E-04   -0.86582E-05  1336   0.702E-02    0.174E-02
DAV:  10    -0.819623433772E+03    0.30115E-07   -0.65972E-06   664   0.246E-02
   1 F= -.81962343E+03 E0= -.81962343E+03  d E =-.271734E-29
```

```
  FREE ENERGIE OF THE ION-ELECTRON SYSTEM (eV)
  ---------------------------------------------------
  free  energy   TOTEN  =      -819.62343377 eV

  energy  without entropy=     -819.62343377  energy(sigma->0) =     -819.62343377
 POSITION                                       TOTAL-FORCE (eV/Angst)
 -----------------------------------------------------------------------------------
     -6.29831     -0.25822     -9.27536         0.006817     -0.177622     -0.030193
     -7.28495     -6.78196     -9.27536        -0.011898     -0.026499     -0.033438
     -8.91128     -1.78790     -9.31600         0.009655      0.025840     -0.012781
     -4.67198     -8.31163     -9.31600        -0.003635      0.024386     -0.003585
     -4.27937     -2.28416     -0.19298         0.015465      0.046667     -0.019383
     -0.24838     -8.80789     -0.19298        -0.021801      0.051909     -0.007802
     -2.12758    -10.05763     -0.82845        -0.010370     -0.028682     -0.024172
     -2.40017     -3.53389     -0.82845        -0.005429     -0.026812     -0.024687
     -6.57812     -5.44393     -1.72954         0.005263      0.032265      0.014875
     -7.00514    -11.96766     -1.72954         0.166334     -0.429643      0.050829
     -8.75064     -6.42294     -1.84443        -0.000426      0.027563      0.018029
     -4.83263    -12.94668     -1.84443        -0.131548     -0.159801      0.038694
     -0.12328    -10.09060     -2.17537        -0.014513     -0.010323      0.035283
     -4.40447     -3.56687     -2.17537        -0.007488     -0.012827      0.021132
     -6.73620     -1.34629     -2.09003        -0.318040     -0.975597     -0.445220
     -6.84706     -7.87003     -2.09003        -0.026360     -0.001953      0.012912
     -2.20845     -1.34629     -2.57836         0.021759     -0.017648     -0.012933
     -2.31931     -7.87003     -2.57836        -0.027258     -0.002964     -0.014122
     -8.93223     -3.56687     -2.49302         0.002675     -0.017891     -0.021014
     -4.65104    -10.09060     -2.49302         0.012736     -0.020770     -0.022476
     -0.30487    -12.94668     -2.82397        -0.029644      0.002756     -0.027069
     -4.22288     -6.42294     -2.82397        -0.001947      0.026494     -0.016810
     -2.05037     -5.44393     -2.93886         0.003754      0.028398     -0.015329
     -2.47739    -11.96766     -2.93886        -0.003302      0.017325     -0.017124
     -6.92792     -3.53389     -3.83994         0.005928     -0.024480      0.025884
     -6.65534    -10.05763     -3.83994         0.019128     -0.016081      0.007927
     -4.77614     -8.80789     -4.47541        -0.016105      0.051772      0.010304
     -8.80712     -2.28416     -4.47541         0.030447      0.034845      0.022875
     -4.38353     -1.78790     -4.68918         0.001415      0.019151      0.005405
     -0.14423     -8.31163     -4.68918        -0.005132      0.021859      0.002557
     -1.77056     -0.25822     -4.72982         0.010786     -0.036992      0.019718
     -2.75719     -6.78196     -4.72982        -0.011465     -0.027534      0.032626
     -6.29831     -6.26551     -4.60697         0.011639      0.036809     -0.025139
     -7.28495    -12.78925     -4.60697        -0.010832      0.017797     -0.056879
     -4.67198    -11.25958     -4.64761         0.000459     -0.018966     -0.007586
     -8.91128     -4.73584     -4.64761         0.006986     -0.016139     -0.000402
     -4.27937     -4.23958     -4.86137         0.023488     -0.038586     -0.016396
     -0.24838    -10.76332     -4.86137        -0.028116     -0.035089     -0.022305
     -2.40017     -2.98984     -5.49684        -0.000555      0.028661     -0.022044
     -2.12758     -9.51358     -5.49684        -0.004685      0.031639     -0.023116
     -6.57812     -1.07981     -6.39793         0.006905     -0.033683      0.011189
     -7.00514     -7.60354     -6.39793         0.001162     -0.013683      0.020286
     -4.83263     -6.62453     -6.51282        -0.004664     -0.016231      0.019050
     -8.75064     -0.10079     -6.51282        -0.002311     -0.026026      0.014217
     -4.40447     -2.95687     -6.84376        -0.002924      0.022219      0.019991
     -0.12328     -9.48061     -6.84376         0.002177      0.024496      0.020979
     -6.73620     -5.17745     -6.75842         0.024702      0.013337      0.012810
     -6.84706    -11.70118     -6.75842        -0.026541      0.003057      0.009923
     -2.20845     -5.17745     -7.24675         0.024386      0.013434     -0.012162
     -2.31931    -11.70118     -7.24675        -0.027595      0.005428     -0.010803
     -4.65104     -9.48061     -7.16142         0.003764      0.024919     -0.016703
     -8.93223     -2.95687     -7.16142         0.002276      0.021700     -0.030588
     -4.22288     -0.10079     -7.49236        -0.006743     -0.027706     -0.019283
     -0.30487     -6.62453     -7.49236        -0.004931     -0.017068     -0.019561
     -2.05037     -1.07981     -7.60725         0.001915     -0.026910     -0.015997
     -2.47739     -7.60354     -7.60725         0.001160     -0.014342     -0.019503
     -6.65534     -9.51358     -8.50833        -0.003937      0.034179      0.028670
     -6.92792     -2.98984     -8.50833         0.005902      0.029486      0.016754
     -4.77614    -10.76332     -9.14380        -0.021707     -0.032986      0.020654
     -8.80712     -4.23958     -9.14380         0.026797     -0.033233      0.015234
     -0.14423    -11.25958     -0.02078        -0.011855     -0.014832      0.009566
     -4.38353     -4.73584     -0.02078         0.003704     -0.012902      0.001114
     -1.77056     -6.26551     -0.06143         0.011844      0.036018      0.024973
     -2.75719    -12.78925     -0.06143        -0.012142      0.027258      0.036080
     -0.62563    -10.14890     -0.75472         0.030636      0.002763     -0.020581
     -3.90213     -3.62516     -0.75472         0.006202     -0.000043      0.002271
     -8.42988     -3.62516     -3.91367        -0.027079      0.014031     -0.011280
     -5.15338    -10.14890     -3.91367        -0.017888      0.006378      0.017461
     -3.90213     -2.89857     -5.42311        -0.007402     -0.023750     -0.002599
     -0.62563     -9.42231     -5.42311         0.017348     -0.030262      0.003997
     -5.15338     -9.42231     -8.58206         0.012302     -0.036835     -0.010234
     -8.42988     -2.89857     -8.58206        -0.025040     -0.040636      0.020881
     -6.25028     -0.21165     -1.43733         0.274741      1.810908      0.311783
     -7.33298     -6.71539     -1.43733         0.025857     -0.026420      0.011552
     -1.72253     -0.19165     -3.23106        -0.012395      0.003672      0.004033
     -2.80522     -6.71539     -3.23106         0.027889     -0.020762     -0.012130
     -6.25028     -6.33208     -6.10572        -0.023307     -0.006846      0.003495
     -7.33298    -12.85582     -6.10572         0.024736      0.019533      0.028536
     -1.72253     -6.33208     -7.89945        -0.023357     -0.005942     -0.002813
     -2.80522    -12.85582     -7.89945         0.032723      0.021791     -0.017381
     -0.93975     -4.87692     -1.33766        -0.015045     -0.004433      0.006271
     -3.58800    -11.40066     -1.33766        -0.031723      0.009343      0.003497
     -5.46751     -4.87692     -3.33073        -0.008746     -0.012884     -0.014048
     -8.11575    -11.40066     -3.33073         0.082340     -0.007959      0.087705
     -0.93975     -1.64681     -6.00605        -0.017185      0.004556      0.008892
     -3.58800     -8.17055     -6.00605         0.007074     -0.025338      0.010862
     -5.46751     -1.64681     -7.99912         0.001132     -0.012314      0.048163
     -8.11575     -8.17055     -7.99912         0.010659     -0.027718     -0.012268
 -----------------------------------------------------------------------------------
    total drift:                                0.001237     -0.001065      0.000791
```

## Frequencies at the wave vectors that the supercell holds, in THz
